# Fermi surface and conduction: Sc2Ti3Si3H30, polymorph F3

The nominal charges in Sc2Ti3Si3H30 are Sc +3, Ti +4, Si +4 and H -1.

The Fermi surface of state F3-1, which stands for 100% of the polymorph at 300 K (VASP, r²SCAN without spin polarisation or U; no spin–orbit coupling; BoltzTraP2; directions are Cartesian; ± is the change on a mesh twice as coarse)
| Quantity at 300 K | Value |
| --- | --- |
| Bands that are partly filled | 3 |
| The widest one's width (eV) | 1.66 |
| States per eV and atom | 0.113 ± 0.001 |
| Mean σ/τ (10¹⁹ S/(m s)) | 3.93 ± 0.16 |
| Unscreened plasma energy along (0.00, 0.00, 1.00) (eV) | under 0.01 |
| Unscreened plasma energy along (0.01, 1.00, 0.00) (eV) | 0.81 ± 0.07 |
| Unscreened plasma energy along (1.00, −0.01, 0.00) (eV) | 2.26 ± 0.03 |
| Root mean square speed (10⁶ m/s) | 0.27 |
| Resistivity times free path, for grains side by side (10⁻¹⁶ Ω m²) | 76.6 ± 1.5 |
| Seebeck coefficient with one time between collisions (μV/K) | +12 ± 4 |

Conditions
The crystal conducts over twenty times worse along (0.00, 0.00, 1.00) than across it, so band transport hardly applies that way.

Wall time and hardware
VASP, r²SCAN, the density and the bands on the dense mesh, with their sums; 38 atoms; 4547 s on 16 CPUs (AMD EPYC)
